# Thermal expansion and heat capacity: V2Fe5Te2S8, polymorph S651

The nominal charges in V2Fe5Te2S8 are V +5, Fe +2, Te -2 and S -2.

Thermal expansion and heat capacity of polymorph S651, from harmonic phonons in the learned potential
| At 300 K | Value | Error bar | The bar covers |
| --- | --- | --- | --- |
| Volume expansion, first order (10⁻⁶/K) | 40.5 | ±12.4 | supercell, mesh and strain |
| Grüneisen parameter, αBV/Cv | 0.97 | ±0.29 | supercell, mesh and strain |
| Cp (J/(K mol of atoms)) | 23.30 | ±0.23 | supercell, mesh and strain; the expansion's bar |
| Vibrational entropy (J/(K mol of atoms)) | 32.76 | ±0.02 | supercell, mesh and strain |
| Static bulk modulus (GPa) | 51.6 | ±0.1 | supercell, mesh and strain |
| Cp (J/(g K)) | 0.444 | ±0.004 | supercell, mesh and strain; the expansion's bar |
| Debye temperature of the hot limit, from the mean square frequency (K) | 383 | not calculated | nothing |

Linear expansion of S651 at 300 K, to first order (10⁻⁶/K)
| Run | Along a | Along b | Along c | Least principal value | Middle | Greatest |
| --- | --- | --- | --- | --- | --- | --- |
| Main | 23.0 | 10.5 | 6.7 | 6.4 | 11.1 | 23.0 |
| Repeated with other settings | 9.5 | 8.8 | 9.4 | 6.8 | 9.5 | 11.8 |

Against temperature
| T (K) | Volume expansion, first order (10⁻⁶/K) | Volume expansion, quasi-harmonic over volume (10⁻⁶/K) | Cp, first order (J/(g K)) | Bulk modulus, quasi-harmonic over volume (GPa) |
| --- | --- | --- | --- | --- |
| 100 | 26.0 | none | 0.277 | none |
| 200 | 37.1 | none | 0.404 | none |
| 300 | 40.5 | none | 0.444 | none |
| 400 | 41.8 | none | 0.461 | none |
| 600 | 42.9 | none | 0.477 | none |
| 900 | 43.3 | none | 0.488 | none |

Sources of the error bar on the first-order volume expansion of S651, added in quadrature
| Source | Arithmetic | Change (10⁻⁶/K) |
| --- | --- | --- |
| supercell, mesh and strain | 28.06 − 40.49 | −12.43 |

Limits and warnings
No bar covers anharmonicity beyond the quasi-harmonic level or the functional's error.
The two runs' linear values differ by over half of their range, so the anisotropy isn't resolved.
For S651 the route over volume gave too little to compare with, so the expansion's bar lacks the two theories' difference, which may be its largest part.
For these phonons DFT's structure of S651 was relaxed afresh in the learned potential, which changed it by −0.5% in volume and up to 0.69 Å in an atom's place. The phonons are those of the result, which can differ from the search's structure too.
With the force constants interpolated between the supercell's own wave vectors, S651 has imaginary modes down to 2.01i THz, which are left out of any sum that meets them. At q = (1/5, −4/15, 4/15) in the conventional cell's reciprocal axes, interpolation gives 2.01i THz, and a supercell that holds that wave vector gives 2.00i THz. So the structure may distort when cold, and values that hang on the lowest modes are unsure.
The potential has no spins, so magnetic order, its heat capacity and its coupling to the lattice are left out.
In S651 44% of the rms force at 600 K isn't harmonic, so its values at that temperature and above are rough.
For Te in S651 46% of the rms force isn't harmonic at 300 K, so that element's motion is rough from there.
No separate long-range electric term is added to the phonons, so the splitting of longitudinal from transverse optical modes is missing at Γ and rough near it.
Values above room temperature assume that the phase survives. The electrons' heat capacity is left out.

Wall time and hardware
The relaxation and the phonons at rest, under strain and at each volume, with their tests, in the learned potential, for S651 (34 atoms in the cell): 207 s on one H100 and 20 CPU cores, both shared with up to five other calculations.


Relaxed in the learned potential, S651 has the same structure as S693 and S604, with no atom over 0.01 Å from its counterpart. So
  these values are that one structure's, and can't tell those polymorphs apart.